# A comparison of methods: Ba5Eu2Se4O16

The nominal charges in Ba5Eu2Se4O16 are Ba +2, Eu +3, Se +4 and O -2.

VASP's OUTCAR for polymorph S1, relaxed in r2SCAN+D3(BJ)
  FREE ENERGIE OF THE ION-ELECTRON SYSTEM (eV)
  ---------------------------------------------------
  free  energy   TOTEN  =      -870.44672720 eV
  energy  without entropy=     -870.43106640  energy(sigma->0) =     -870.43889680
 Edisp (eV)   -4.91389
  in kB      -1.07635    -1.39991    -1.12519     0.00000     0.00000    -0.16356
  external pressure =       -1.20 kB  Pullay stress =        0.00 kB
 VOLUME and BASIS-vectors are now :
 -----------------------------------------------------------------------------
  energy-cutoff  :      600.00
  volume of cell :      947.90
      direct lattice vectors                 reciprocal lattice vectors
     8.871334646  0.000000000  0.009266125     0.112684085 -0.000000000  0.036883730
     0.000000000  9.140750536  0.000000000    -0.000000000  0.109400207  0.000000000
    -3.824877975 -0.000000000 11.685447267    -0.000089354  0.000000000  0.085547280
  length of vectors
     8.871339485  9.140750536 12.295501997     0.118566912  0.109400207  0.085547327

VASP's OUTCAR for polymorph S1, relaxed in r2SCAN+D4
  FREE ENERGIE OF THE ION-ELECTRON SYSTEM (eV)
  ---------------------------------------------------
  free  energy   TOTEN  =      -869.43370669 eV
  energy  without entropy=     -869.41801921  energy(sigma->0) =     -869.42586295
  Edisp (eV):   -3.87019
  in kB      -1.43355    -1.79803    -1.27631     0.00000     0.00000    -0.13638
  external pressure =       -1.50 kB  Pullay stress =        0.00 kB
 VOLUME and BASIS-vectors are now :
 -----------------------------------------------------------------------------
  energy-cutoff  :      600.00
  volume of cell :      953.92
      direct lattice vectors                 reciprocal lattice vectors
     8.877916395  0.000000000  0.006270933     0.112613072  0.000000000  0.036766886
    -0.000000000  9.153321956  0.000000000    -0.000000000  0.109249954  0.000000000
    -3.831670886 -0.000000000 11.736001539    -0.000060173 -0.000000000  0.085188250
  length of vectors
     8.877918610  9.153321956 12.345664579     0.118463108  0.109249954  0.085188272

VASP's OUTCAR for polymorph S1, relaxed in r2SCAN+rVV10
  FREE ENERGIE OF THE ION-ELECTRON SYSTEM (eV)
  ---------------------------------------------------
  free  energy   TOTEN  =      -852.28465544 eV
  energy  without entropy=     -852.26957482  energy(sigma->0) =     -852.27711513
  in kB      -5.02274    -5.21706    -5.00121     0.00000     0.00000     0.31169
  external pressure =       -5.08 kB  Pullay stress =        0.00 kB
 VOLUME and BASIS-vectors are now :
 -----------------------------------------------------------------------------
  energy-cutoff  :      600.00
  volume of cell :      950.69
      direct lattice vectors                 reciprocal lattice vectors
     8.882905322  0.000000000  0.004553345     0.112556806 -0.000000000  0.037015870
     0.000000000  9.144912092  0.000000000    -0.000000000  0.109350422  0.000000000
    -3.848088783 -0.000000000 11.701159191    -0.000043800  0.000000000  0.085447214
  length of vectors
     8.882906489  9.144912092 12.317666731     0.118487169  0.109350422  0.085447225

VASP's OUTCAR for polymorph S2, relaxed in r2SCAN+D3(BJ)
  FREE ENERGIE OF THE ION-ELECTRON SYSTEM (eV)
  ---------------------------------------------------
  free  energy   TOTEN  =      -870.37699470 eV
  energy  without entropy=     -870.36192429  energy(sigma->0) =     -870.36945950
 Edisp (eV)   -4.85664
  in kB      -1.65359    -1.83828    -1.75210     0.00000     0.00000    -0.07891
  external pressure =       -1.75 kB  Pullay stress =        0.00 kB
 VOLUME and BASIS-vectors are now :
 -----------------------------------------------------------------------------
  energy-cutoff  :      600.00
  volume of cell :      959.00
      direct lattice vectors                 reciprocal lattice vectors
     8.855160669  0.000000000  0.002310630     0.112918462  0.000000000  0.038465881
    -0.000000000  9.131165550  0.000000000    -0.000000000  0.109515044  0.000000000
    -4.039857313 -0.000000000 11.859197190    -0.000022001 -0.000000000  0.084315245
  length of vectors
     8.855160970  9.131165550 12.528407924     0.119290415  0.109515044  0.084315248

VASP's OUTCAR for polymorph S2, relaxed in r2SCAN+D4
  FREE ENERGIE OF THE ION-ELECTRON SYSTEM (eV)
  ---------------------------------------------------
  free  energy   TOTEN  =      -869.31675119 eV
  energy  without entropy=     -869.29464117  energy(sigma->0) =     -869.30569618
  Edisp (eV):   -3.82773
  in kB      -1.23486    -1.25987    -1.59668     0.00000     0.00000    -0.14583
  external pressure =       -1.36 kB  Pullay stress =        0.00 kB
 VOLUME and BASIS-vectors are now :
 -----------------------------------------------------------------------------
  energy-cutoff  :      600.00
  volume of cell :      965.44
      direct lattice vectors                 reciprocal lattice vectors
     8.864580636 -0.000000000 -0.003550617     0.112823870  0.000000000  0.038384592
    -0.000000000  9.145558834  0.000000000     0.000000000  0.109342690  0.000000000
    -4.052008465  0.000000000 11.910072579     0.000033635  0.000000000  0.083973988
  length of vectors
     8.864581347  9.145558834 12.580484945     0.119174672  0.109342690  0.083973994

VASP's OUTCAR for polymorph S2, relaxed in r2SCAN+rVV10
  FREE ENERGIE OF THE ION-ELECTRON SYSTEM (eV)
  ---------------------------------------------------
  free  energy   TOTEN  =      -852.20356069 eV
  energy  without entropy=     -852.18876303  energy(sigma->0) =     -852.19616186
  in kB      -2.88732    -2.76653    -2.76903     0.00000     0.00000     0.02834
  external pressure =       -2.81 kB  Pullay stress =        0.00 kB
 VOLUME and BASIS-vectors are now :
 -----------------------------------------------------------------------------
  energy-cutoff  :      600.00
  volume of cell :      958.98
      direct lattice vectors                 reciprocal lattice vectors
     8.858325936 -0.000000000  0.014942402     0.112822914  0.000000000  0.038671864
    -0.000000000  9.124418684  0.000000000     0.000000000  0.109596023  0.000000000
    -4.064409643  0.000000000 11.857678813    -0.000142173 -0.000000000  0.084284805
  length of vectors
     8.858338539  9.124418684 12.534910155     0.119266605  0.109596023  0.084284925

VASP's OUTCAR for polymorph S3, relaxed in r2SCAN+D3(BJ)
  FREE ENERGIE OF THE ION-ELECTRON SYSTEM (eV)
  ---------------------------------------------------
  free  energy   TOTEN  =      -870.29384083 eV
  energy  without entropy=     -870.29328388  energy(sigma->0) =     -870.29356236
 Edisp (eV)   -4.89827
  in kB      -1.54463    -1.68040    -1.30251    -0.61108     0.03757     0.02633
  external pressure =       -1.51 kB  Pullay stress =        0.00 kB
 VOLUME and BASIS-vectors are now :
 -----------------------------------------------------------------------------
  energy-cutoff  :      600.00
  volume of cell :      950.88
      direct lattice vectors                 reciprocal lattice vectors
     8.913099674  0.003804361 -0.001828379     0.112193660 -0.000789728 -0.005323158
     0.063778149  9.109956219 -0.007304155    -0.000048069  0.109765589 -0.005935496
     0.560058849  0.633461315 11.710113983     0.000017488  0.000068343  0.085391732
  length of vectors
     8.913100674  9.110182398 11.740600864     0.112322647  0.109925961  0.085391761

VASP's OUTCAR for polymorph S3, relaxed in r2SCAN+D4
  FREE ENERGIE OF THE ION-ELECTRON SYSTEM (eV)
  ---------------------------------------------------
  free  energy   TOTEN  =      -869.28163208 eV
  energy  without entropy=     -869.27965543  energy(sigma->0) =     -869.28064375
  Edisp (eV):   -3.86333
  in kB      -0.82871    -0.90332    -1.11538     0.02887     0.02511     0.06431
  external pressure =       -0.95 kB  Pullay stress =        0.00 kB
 VOLUME and BASIS-vectors are now :
 -----------------------------------------------------------------------------
  energy-cutoff  :      600.00
  volume of cell :      955.17
      direct lattice vectors                 reciprocal lattice vectors
     8.920521714  0.008915961 -0.007778049     0.112097363 -0.000858932 -0.005232074
     0.069051341  9.113176761 -0.016651393    -0.000114726  0.109721483 -0.005804469
     0.553094597  0.622066401 11.747947278     0.000074055  0.000154949  0.085109562
  length of vectors
     8.920529560  9.113453573 11.777399776     0.112222686  0.109874969  0.085109736

VASP's OUTCAR for polymorph S3, relaxed in r2SCAN+rVV10
  FREE ENERGIE OF THE ION-ELECTRON SYSTEM (eV)
  ---------------------------------------------------
  free  energy   TOTEN  =      -852.13341431 eV
  energy  without entropy=     -852.12990522  energy(sigma->0) =     -852.13165977
  in kB      -1.74921    -1.89237    -1.69174     0.07015     0.05546     0.03886
  external pressure =       -1.78 kB  Pullay stress =        0.00 kB
 VOLUME and BASIS-vectors are now :
 -----------------------------------------------------------------------------
  energy-cutoff  :      600.00
  volume of cell :      946.52
      direct lattice vectors                 reciprocal lattice vectors
     8.906291719  0.002712698  0.019833484     0.112291771 -0.000694693 -0.005112015
     0.057036993  9.100978409  0.016117981    -0.000020449  0.109888780 -0.005847381
     0.535557271  0.621598205 11.679711000    -0.000190656 -0.000150467  0.085635307
  length of vectors
     8.906314216  9.101171409 11.708494992     0.112410218  0.110044247  0.085635651

VASP's OUTCAR for polymorph S5, relaxed in r2SCAN+D3(BJ)
  FREE ENERGIE OF THE ION-ELECTRON SYSTEM (eV)
  ---------------------------------------------------
  free  energy   TOTEN  =      -870.30614741 eV
  energy  without entropy=     -870.30562011  energy(sigma->0) =     -870.30588376
 Edisp (eV)   -4.84647
  in kB      -2.10127    -2.94633    -2.28651     0.38669     0.03638    -0.00359
  external pressure =       -2.44 kB  Pullay stress =        0.00 kB
 VOLUME and BASIS-vectors are now :
 -----------------------------------------------------------------------------
  energy-cutoff  :      600.00
  volume of cell :      960.87
      direct lattice vectors                 reciprocal lattice vectors
     8.888714026 -0.003777921 -0.001471692     0.112495597  0.000017913 -0.040007685
    -0.000705361  9.105978224  0.002093749     0.000046660  0.109817990 -0.000092281
     4.221632345  0.008181249 11.870599397     0.000013939 -0.000019368  0.084236801
  length of vectors
     8.888714951  9.105978492 12.598943473     0.119397967  0.109818039  0.084236804

VASP's OUTCAR for polymorph S5, relaxed in r2SCAN+D4
  FREE ENERGIE OF THE ION-ELECTRON SYSTEM (eV)
  ---------------------------------------------------
  free  energy   TOTEN  =      -869.31400526 eV
  energy  without entropy=     -869.31364678  energy(sigma->0) =     -869.31382602
  Edisp (eV):   -3.82387
  in kB      -2.90283    -3.03186    -2.74896    -0.00326    -0.01388     0.04190
  external pressure =       -2.89 kB  Pullay stress =        0.00 kB
 VOLUME and BASIS-vectors are now :
 -----------------------------------------------------------------------------
  energy-cutoff  :      600.00
  volume of cell :      966.01
      direct lattice vectors                 reciprocal lattice vectors
     8.897868565 -0.004546117 -0.002232213     0.112376477  0.000031333 -0.039879708
    -0.001488374  9.118263246  0.002969996     0.000056007  0.109670050 -0.000102489
     4.224967161  0.008968330 11.905483650     0.000021056 -0.000027353  0.083987456
  length of vectors
     8.897870007  9.118263851 12.632931920     0.119242881  0.109670112  0.083987463

VASP's OUTCAR for polymorph S5, relaxed in r2SCAN+rVV10
  FREE ENERGIE OF THE ION-ELECTRON SYSTEM (eV)
  ---------------------------------------------------
  free  energy   TOTEN  =      -852.13799044 eV
  energy  without entropy=     -852.13763927  energy(sigma->0) =     -852.13781485
  in kB      -3.37781    -2.72400    -2.93215     0.24222    -0.14288    -0.08347
  external pressure =       -3.01 kB  Pullay stress =        0.00 kB
 VOLUME and BASIS-vectors are now :
 -----------------------------------------------------------------------------
  energy-cutoff  :      600.00
  volume of cell :      957.34
      direct lattice vectors                 reciprocal lattice vectors
     8.884097573 -0.008254416 -0.012148492     0.112505541 -0.000098923 -0.040250004
     0.005277987  9.093112788 -0.007595322     0.000102145  0.109973262 -0.000024754
     4.237611814 -0.001269836 11.844841874     0.000115455  0.000070417  0.084383637
  length of vectors
     8.884109714  9.093117492 12.580049067     0.119488784  0.109973312  0.084383745

VASP's OUTCAR for polymorph S7, relaxed in r2SCAN+D3(BJ)
  FREE ENERGIE OF THE ION-ELECTRON SYSTEM (eV)
  ---------------------------------------------------
  free  energy   TOTEN  =      -870.27951040 eV
  energy  without entropy=     -870.27928229  energy(sigma->0) =     -870.27939635
 Edisp (eV)   -4.89814
  in kB      -1.20007    -1.05907    -0.89315     0.01455     0.08297     0.06505
  external pressure =       -1.05 kB  Pullay stress =        0.00 kB
 VOLUME and BASIS-vectors are now :
 -----------------------------------------------------------------------------
  energy-cutoff  :      600.00
  volume of cell :      950.84
      direct lattice vectors                 reciprocal lattice vectors
     8.881980758 -0.000000000 -0.000000000     0.112587499  0.000206004  0.039297441
    -0.016622846  9.084896331  0.000000000     0.000000000  0.110072803  0.002557086
    -4.112434556 -0.273743085 11.783594699     0.000000000 -0.000000000  0.084863747
  length of vectors
     8.881980758  9.084911538 12.483595527     0.119248800  0.110102500  0.084863747

VASP's OUTCAR for polymorph S7, relaxed in r2SCAN+D4
  FREE ENERGIE OF THE ION-ELECTRON SYSTEM (eV)
  ---------------------------------------------------
  free  energy   TOTEN  =      -869.26478772 eV
  energy  without entropy=     -869.26456719  energy(sigma->0) =     -869.26467746
  Edisp (eV):   -3.82304
  in kB      -5.09121    -4.85544    -5.17365     0.06110     0.24079    -0.16085
  external pressure =       -5.04 kB  Pullay stress =        0.00 kB
 VOLUME and BASIS-vectors are now :
 -----------------------------------------------------------------------------
  energy-cutoff  :      600.00
  volume of cell :      966.03
      direct lattice vectors                 reciprocal lattice vectors
     8.897282339 -0.003158607  0.004837624     0.112372818  0.000190915  0.038843824
    -0.019882251  9.122084637  0.012683700     0.000037622  0.109620838  0.002379886
    -4.113003968 -0.256937812 11.899933040    -0.000045722 -0.000116918  0.084015759
  length of vectors
     8.897284215  9.122115122 12.593300800     0.118897138  0.109646675  0.084015852

VASP's OUTCAR for polymorph S7, relaxed in r2SCAN+rVV10
  FREE ENERGIE OF THE ION-ELECTRON SYSTEM (eV)
  ---------------------------------------------------
  free  energy   TOTEN  =      -852.11531511 eV
  energy  without entropy=     -852.11510084  energy(sigma->0) =     -852.11520797
  in kB      -2.18353    -2.20831    -2.18479    -0.00353    -0.05744     0.16588
  external pressure =       -2.19 kB  Pullay stress =        0.00 kB
 VOLUME and BASIS-vectors are now :
 -----------------------------------------------------------------------------
  energy-cutoff  :      600.00
  volume of cell :      950.84
      direct lattice vectors                 reciprocal lattice vectors
     8.881962319  0.014253001  0.011404726     0.112536417  0.000418382  0.039441797
    -0.031191552  9.084854725 -0.007371646    -0.000179807  0.110074692  0.002468022
    -4.127133066 -0.270831937 11.778521970    -0.000109078  0.000068486  0.084863650
  length of vectors
     8.881981077  9.084911262 12.483595519     0.119248797  0.110102503  0.084863748

VASP's OUTCAR for polymorph S4, relaxed in r2SCAN+D3(BJ)
  FREE ENERGIE OF THE ION-ELECTRON SYSTEM (eV)
  ---------------------------------------------------
  free  energy   TOTEN  =      -870.29417599 eV
  energy  without entropy=     -870.29374842  energy(sigma->0) =     -870.29396221
 Edisp (eV)   -4.83869
  in kB      -3.19154    -2.95466    -3.34867     0.00000    -0.00000     0.17761
  external pressure =       -3.16 kB  Pullay stress =        0.00 kB
 VOLUME and BASIS-vectors are now :
 -----------------------------------------------------------------------------
  energy-cutoff  :      600.00
  volume of cell :      962.59
      direct lattice vectors                 reciprocal lattice vectors
     8.903670077 -0.000000000  0.006675977     0.112313248  0.042090843 -0.000015539
     0.001259198  0.000000000  9.101064666    -0.000082386 -0.000000000  0.109877266
     4.451835039-11.879068200  0.003337988    -0.000000000 -0.084181687  0.000000000
  length of vectors
     8.903672580  9.101064753 12.685862511     0.119941256  0.109877297  0.084181687

VASP's OUTCAR for polymorph S4, relaxed in r2SCAN+D4
  FREE ENERGIE OF THE ION-ELECTRON SYSTEM (eV)
  ---------------------------------------------------
  free  energy   TOTEN  =      -869.27884089 eV
  energy  without entropy=     -869.27692049  energy(sigma->0) =     -869.27788069
  Edisp (eV):   -3.82536
  in kB      -1.26298    -1.64659    -1.90087     0.00000    -0.00000     0.58642
  external pressure =       -1.60 kB  Pullay stress =        0.00 kB
 VOLUME and BASIS-vectors are now :
 -----------------------------------------------------------------------------
  energy-cutoff  :      600.00
  volume of cell :      965.27
      direct lattice vectors                 reciprocal lattice vectors
     8.906411650 -0.000000000  0.012581891     0.112278791  0.042008431 -0.000089967
     0.007296255  0.000000000  9.105736467    -0.000155142  0.000000000  0.109821005
     4.453205825-11.902372510  0.006290945    -0.000000000 -0.084016863  0.000000000
  length of vectors
     8.906420537  9.105739390 12.708168753     0.119880121  0.109821115  0.084016863

VASP's OUTCAR for polymorph S4, relaxed in r2SCAN+rVV10
  FREE ENERGIE OF THE ION-ELECTRON SYSTEM (eV)
  ---------------------------------------------------
  free  energy   TOTEN  =      -852.12760681 eV
  energy  without entropy=     -852.12716294  energy(sigma->0) =     -852.12738488
  in kB      -1.45504    -1.79143    -1.89975     0.00000     0.00000    -0.11200
  external pressure =       -1.72 kB  Pullay stress =        0.00 kB
 VOLUME and BASIS-vectors are now :
 -----------------------------------------------------------------------------
  energy-cutoff  :      600.00
  volume of cell :      955.78
      direct lattice vectors                 reciprocal lattice vectors
     8.885414532 -0.000000000  0.012560194     0.112543862  0.042230887  0.000090268
    -0.007287057 -0.000000000  9.085305731    -0.000155589 -0.000000000  0.110067718
     4.442707266-11.839675645  0.006280097     0.000000000 -0.084461773 -0.000000000
  length of vectors
     8.885423409  9.085308653 12.645774262     0.120206392  0.110067828  0.084461773

VASP's OUTCAR for polymorph S8, relaxed in r2SCAN+D3(BJ)
  FREE ENERGIE OF THE ION-ELECTRON SYSTEM (eV)
  ---------------------------------------------------
  free  energy   TOTEN  =      -870.23280499 eV
  energy  without entropy=     -870.23230759  energy(sigma->0) =     -870.23255629
 Edisp (eV)   -4.88660
  in kB      -1.07825    -1.23519    -0.91207     0.15364    -0.13744    -0.18668
  external pressure =       -1.08 kB  Pullay stress =        0.00 kB
 VOLUME and BASIS-vectors are now :
 -----------------------------------------------------------------------------
  energy-cutoff  :      600.00
  volume of cell :      953.19
      direct lattice vectors                 reciprocal lattice vectors
     8.903509338 -0.000000000 -0.000000000     0.112315264 -0.000357760 -0.004429455
     0.028937467  9.084628987 -0.000000000    -0.000000000  0.110076042 -0.002745301
     0.465688340  0.293905080 11.784466693     0.000000000  0.000000000  0.084857468
  length of vectors
     8.903509338  9.084675075 11.797326013     0.112403143  0.110110270  0.084857468

VASP's OUTCAR for polymorph S8, relaxed in r2SCAN+D4
  FREE ENERGIE OF THE ION-ELECTRON SYSTEM (eV)
  ---------------------------------------------------
  free  energy   TOTEN  =      -869.21823891 eV
  energy  without entropy=     -869.21781185  energy(sigma->0) =     -869.21802538
  Edisp (eV):   -3.87228
  in kB       0.67447     0.40396     0.88014     0.21349    -0.17535    -0.17870
  external pressure =        0.65 kB  Pullay stress =        0.00 kB
 VOLUME and BASIS-vectors are now :
 -----------------------------------------------------------------------------
  energy-cutoff  :      600.00
  volume of cell :      953.19
      direct lattice vectors                 reciprocal lattice vectors
     8.903509338 -0.000000000 -0.000000000     0.112315264 -0.000357760 -0.004429455
     0.028937467  9.084628987 -0.000000000    -0.000000000  0.110076042 -0.002745301
     0.465688340  0.293905080 11.784466693     0.000000000  0.000000000  0.084857468
  length of vectors
     8.903509338  9.084675075 11.797326013     0.112403143  0.110110270  0.084857468

VASP's OUTCAR for polymorph S8, relaxed in r2SCAN+rVV10
  FREE ENERGIE OF THE ION-ELECTRON SYSTEM (eV)
  ---------------------------------------------------
  free  energy   TOTEN  =      -852.06214161 eV
  energy  without entropy=     -852.06133741  energy(sigma->0) =     -852.06173951
  in kB      -2.15583    -2.65928    -2.49861     0.37152     0.01418    -0.02406
  external pressure =       -2.44 kB  Pullay stress =        0.00 kB
 VOLUME and BASIS-vectors are now :
 -----------------------------------------------------------------------------
  energy-cutoff  :      600.00
  volume of cell :      953.19
      direct lattice vectors                 reciprocal lattice vectors
     8.903450037 -0.012548542  0.029985694     0.112328948 -0.000504271 -0.004052103
     0.041660009  9.084547251  0.024320326     0.000163408  0.110082846 -0.002451776
     0.426364035  0.261881845 11.786709931    -0.000286105 -0.000225859  0.084856685
  length of vectors
     8.903509373  9.084675326 11.797325942     0.112403142  0.110110267  0.084857468

VASP's OUTCAR for polymorph S11, relaxed in r2SCAN+D3(BJ)
  FREE ENERGIE OF THE ION-ELECTRON SYSTEM (eV)
  ---------------------------------------------------
  free  energy   TOTEN  =      -870.27572988 eV
  energy  without entropy=     -870.27560769  energy(sigma->0) =     -870.27566879
 Edisp (eV)   -4.86006
  in kB      -1.90668    -1.88563    -1.89702     0.13612    -0.17224     0.09169
  external pressure =       -1.90 kB  Pullay stress =        0.00 kB
 VOLUME and BASIS-vectors are now :
 -----------------------------------------------------------------------------
  energy-cutoff  :      600.00
  volume of cell :      958.37
      direct lattice vectors                 reciprocal lattice vectors
     8.911074910 -0.001932160  0.012791995     0.112215571  0.000270296  0.003061459
    -0.021639609  9.083341606 -0.008783506     0.000023462  0.110091974  0.000284967
    -0.322936329 -0.030577555 11.839696022    -0.000121224  0.000081382  0.084458532
  length of vectors
     8.911084301  9.083371630 11.844138835     0.112257650  0.110092346  0.084458658

VASP's OUTCAR for polymorph S11, relaxed in r2SCAN+D4
  FREE ENERGIE OF THE ION-ELECTRON SYSTEM (eV)
  ---------------------------------------------------
  free  energy   TOTEN  =      -869.27148216 eV
  energy  without entropy=     -869.27135342  energy(sigma->0) =     -869.27141779
  Edisp (eV):   -3.83186
  in kB      -2.38135    -2.38198    -2.25730     0.14935    -0.19989     0.11333
  external pressure =       -2.34 kB  Pullay stress =        0.00 kB
 VOLUME and BASIS-vectors are now :
 -----------------------------------------------------------------------------
  energy-cutoff  :      600.00
  volume of cell :      963.90
      direct lattice vectors                 reciprocal lattice vectors
     8.922335085 -0.004267740  0.019598365     0.112071911  0.000301612  0.002966792
    -0.024042759  9.094321926 -0.016328082     0.000051773  0.109959529  0.000374508
    -0.314342773 -0.040308745 11.878537813    -0.000184836  0.000150651  0.084181066
  length of vectors
     8.922357630  9.094368365 11.882764693     0.112111579  0.109960179  0.084181403

VASP's OUTCAR for polymorph S11, relaxed in r2SCAN+rVV10
  FREE ENERGIE OF THE ION-ELECTRON SYSTEM (eV)
  ---------------------------------------------------
  free  energy   TOTEN  =      -852.10565559 eV
  energy  without entropy=     -852.10549518  energy(sigma->0) =     -852.10557538
  in kB      -2.34309    -2.24903    -2.09680     0.20043     0.15060    -0.24131
  external pressure =       -2.23 kB  Pullay stress =        0.00 kB
 VOLUME and BASIS-vectors are now :
 -----------------------------------------------------------------------------
  energy-cutoff  :      600.00
  volume of cell :      951.78
      direct lattice vectors                 reciprocal lattice vectors
     8.901995639  0.015979886 -0.026517965     0.112342227  0.000431879  0.002900603
    -0.035813384  9.064722202  0.037402735    -0.000196135  0.110314385  0.000634235
    -0.304287376 -0.068356907 11.795423399     0.000253185 -0.000348831  0.084783154
  length of vectors
     8.902049478  9.064870113 11.799545611     0.112380497  0.110316382  0.084784249

VASP's OUTCAR for polymorph S6, relaxed in r2SCAN+D3(BJ)
  FREE ENERGIE OF THE ION-ELECTRON SYSTEM (eV)
  ---------------------------------------------------
  free  energy   TOTEN  =      -870.27462268 eV
  energy  without entropy=     -870.25811133  energy(sigma->0) =     -870.26636700
 Edisp (eV)   -4.91228
  in kB      -2.06894    -2.21317    -1.95132     0.00000     0.00000     0.09275
  external pressure =       -2.08 kB  Pullay stress =        0.00 kB
 VOLUME and BASIS-vectors are now :
 -----------------------------------------------------------------------------
  energy-cutoff  :      600.00
  volume of cell :      948.23
      direct lattice vectors                 reciprocal lattice vectors
     8.908784883 -0.000000000 -0.005311931     0.112251871 -0.000000000  0.005227349
     0.000000000  9.106816918  0.000000000     0.000000000  0.109807852  0.000000000
    -0.544285379  0.000000000 11.687960130     0.000051016 -0.000000000  0.085560505
  length of vectors
     8.908786466  9.106816918 11.700626418     0.112373518  0.109807852  0.085560520

VASP's OUTCAR for polymorph S6, relaxed in r2SCAN+D4
  FREE ENERGIE OF THE ION-ELECTRON SYSTEM (eV)
  ---------------------------------------------------
  free  energy   TOTEN  =      -869.25682918 eV
  energy  without entropy=     -869.24001944  energy(sigma->0) =     -869.24842431
  Edisp (eV):   -3.87022
  in kB      -2.05354    -2.21979    -2.28693     0.00000     0.00000    -0.03965
  external pressure =       -2.19 kB  Pullay stress =        0.00 kB
 VOLUME and BASIS-vectors are now :
 -----------------------------------------------------------------------------
  energy-cutoff  :      600.00
  volume of cell :      953.46
      direct lattice vectors                 reciprocal lattice vectors
     8.921726003  0.000000000  0.009353156     0.112080671 -0.000000000  0.005021517
     0.000000000  9.105130882  0.000000000    -0.000000000  0.109828185  0.000000000
    -0.525836690 -0.000000000 11.736718975    -0.000089319  0.000000000  0.085198686
  length of vectors
     8.921730906  9.105130882 11.748492522     0.112193103  0.109828185  0.085198733

VASP's OUTCAR for polymorph S6, relaxed in r2SCAN+rVV10
  FREE ENERGIE OF THE ION-ELECTRON SYSTEM (eV)
  ---------------------------------------------------
  free  energy   TOTEN  =      -852.11764577 eV
  energy  without entropy=     -852.10152530  energy(sigma->0) =     -852.10958554
  in kB      -1.22613    -0.99938    -1.43804     0.00000     0.00000    -0.03184
  external pressure =       -1.22 kB  Pullay stress =        0.00 kB
 VOLUME and BASIS-vectors are now :
 -----------------------------------------------------------------------------
  energy-cutoff  :      600.00
  volume of cell :      943.94
      direct lattice vectors                 reciprocal lattice vectors
     8.901194062 -0.000000000 -0.008589530     0.112349360  0.000000000  0.005059185
    -0.000000000  9.085953270 -0.000000000     0.000000000  0.110059998  0.000000000
    -0.525598831  0.000000000 11.671978156     0.000082679  0.000000000  0.085679003
  length of vectors
     8.901198207  9.085953270 11.683806238     0.112463212  0.110059998  0.085679043

VASP's OUTCAR for BaEu2O4, relaxed in r2SCAN+D3(BJ)
  FREE ENERGIE OF THE ION-ELECTRON SYSTEM (eV)
  ---------------------------------------------------
  free  energy   TOTEN  =      -613.57104590 eV
  energy  without entropy=     -613.56024043  energy(sigma->0) =     -613.56564317
 Edisp (eV)   -3.18567
  in kB      -5.76258    -5.65076    -5.41965     0.00000     0.00000     0.00000
  external pressure =       -5.61 kB  Pullay stress =        0.00 kB
 VOLUME and BASIS-vectors are now :
 -----------------------------------------------------------------------------
  energy-cutoff  :      600.00
  volume of cell :      453.62
      direct lattice vectors                 reciprocal lattice vectors
     0.000000000 -3.538164074  0.000000000    -0.000000000 -0.282632455 -0.000000000
   -10.439767448  0.000000000  0.000000000    -0.095787574 -0.000000000 -0.000000000
     0.000000000  0.000000000-12.280712598    -0.000000000 -0.000000000 -0.081428500
  length of vectors
     3.538164074 10.439767448 12.280712598     0.282632455  0.095787574  0.081428500

VASP's OUTCAR for BaEu2O4, relaxed in r2SCAN+D4
  FREE ENERGIE OF THE ION-ELECTRON SYSTEM (eV)
  ---------------------------------------------------
  free  energy   TOTEN  =      -612.57237302 eV
  energy  without entropy=     -612.56165548  energy(sigma->0) =     -612.56701425
  Edisp (eV):   -2.17803
  in kB      -5.87387    -5.79448    -5.46296     0.00000     0.00000     0.00000
  external pressure =       -5.71 kB  Pullay stress =        0.00 kB
 VOLUME and BASIS-vectors are now :
 -----------------------------------------------------------------------------
  energy-cutoff  :      600.00
  volume of cell :      455.14
      direct lattice vectors                 reciprocal lattice vectors
     0.000000000 -3.540258429  0.000000000    -0.000000000 -0.282465255 -0.000000000
   -10.457844878  0.000000000  0.000000000    -0.095621996 -0.000000000 -0.000000000
     0.000000000  0.000000000-12.293342502    -0.000000000 -0.000000000 -0.081344842
  length of vectors
     3.540258429 10.457844878 12.293342502     0.282465255  0.095621996  0.081344842

VASP's OUTCAR for BaEu2O4, relaxed in r2SCAN+rVV10
  FREE ENERGIE OF THE ION-ELECTRON SYSTEM (eV)
  ---------------------------------------------------
  free  energy   TOTEN  =      -601.46279694 eV
  energy  without entropy=     -601.45229679  energy(sigma->0) =     -601.45754686
  in kB      -5.46529    -5.50261    -5.81424     0.00000     0.00000     0.00000
  external pressure =       -5.59 kB  Pullay stress =        0.00 kB
 VOLUME and BASIS-vectors are now :
 -----------------------------------------------------------------------------
  energy-cutoff  :      600.00
  volume of cell :      452.84
      direct lattice vectors                 reciprocal lattice vectors
     0.000000000 -3.536818344  0.000000000    -0.000000000 -0.282739995 -0.000000000
   -10.427825968  0.000000000  0.000000000    -0.095897266 -0.000000000 -0.000000000
     0.000000000  0.000000000-12.278336674    -0.000000000 -0.000000000 -0.081444256
  length of vectors
     3.536818344 10.427825968 12.278336674     0.282739995  0.095897266  0.081444256

VASP's OUTCAR for BaSeO3, relaxed in r2SCAN+D3(BJ)
  FREE ENERGIE OF THE ION-ELECTRON SYSTEM (eV)
  ---------------------------------------------------
  free  energy   TOTEN  =      -283.73188548 eV
  energy  without entropy=     -283.73188548  energy(sigma->0) =     -283.73188548
 Edisp (eV)   -1.76956
  in kB      -1.86953    -1.82919    -1.85808     0.00000     0.00000     0.00000
  external pressure =       -1.85 kB  Pullay stress =        0.00 kB
 VOLUME and BASIS-vectors are now :
 -----------------------------------------------------------------------------
  energy-cutoff  :      600.00
  volume of cell :      344.50
      direct lattice vectors                 reciprocal lattice vectors
     0.000000000  0.000000000 -4.692070968    -0.000000000 -0.000000000 -0.213125506
     0.000000000 -5.634447785  0.000000000    -0.000000000 -0.177479682 -0.000000000
   -13.030801953  0.000000000  0.000000000    -0.076741248 -0.000000000 -0.000000000
  length of vectors
     4.692070968  5.634447785 13.030801953     0.213125506  0.177479682  0.076741248

VASP's OUTCAR for BaSeO3, relaxed in r2SCAN+D4
  FREE ENERGIE OF THE ION-ELECTRON SYSTEM (eV)
  ---------------------------------------------------
  free  energy   TOTEN  =      -283.43569349 eV
  energy  without entropy=     -283.43569349  energy(sigma->0) =     -283.43569349
  Edisp (eV):   -1.46811
  in kB      -1.88368    -1.84231    -1.88234     0.00000    -0.00000     0.00000
  external pressure =       -1.87 kB  Pullay stress =        0.00 kB
 VOLUME and BASIS-vectors are now :
 -----------------------------------------------------------------------------
  energy-cutoff  :      600.00
  volume of cell :      345.60
      direct lattice vectors                 reciprocal lattice vectors
     0.000000000  0.000000000 -4.694642123    -0.000000000 -0.000000000 -0.213008782
     0.000000000 -5.640795029  0.000000000    -0.000000000 -0.177279975 -0.000000000
   -13.050593160  0.000000000  0.000000000    -0.076624870 -0.000000000 -0.000000000
  length of vectors
     4.694642123  5.640795029 13.050593160     0.213008782  0.177279975  0.076624870

VASP's OUTCAR for BaSeO3, relaxed in r2SCAN+rVV10
  FREE ENERGIE OF THE ION-ELECTRON SYSTEM (eV)
  ---------------------------------------------------
  free  energy   TOTEN  =      -277.65760141 eV
  energy  without entropy=     -277.65760141  energy(sigma->0) =     -277.65760141
  in kB      -1.83486    -1.73868    -1.67870     0.00000    -0.00000     0.00000
  external pressure =       -1.75 kB  Pullay stress =        0.00 kB
 VOLUME and BASIS-vectors are now :
 -----------------------------------------------------------------------------
  energy-cutoff  :      600.00
  volume of cell :      342.74
      direct lattice vectors                 reciprocal lattice vectors
     0.000000000  0.000000000 -4.688641841    -0.000000000 -0.000000000 -0.213281380
     0.000000000 -5.625105898  0.000000000    -0.000000000 -0.177774431 -0.000000000
   -12.995430434  0.000000000  0.000000000    -0.076950125 -0.000000000 -0.000000000
  length of vectors
     4.688641841  5.625105898 12.995430434     0.213281380  0.177774431  0.076950125
